# Thermodynamic integration for S1: In2Ni3Si3

Its self-consistent runs, the preliminary ones and those for corrections included. Energies and band edges depend on the program, functional, cutoff and k-points. VASP's pressures are less well converged than its energies
| Program | Functional | Cutoff (eV) | Cell | Å³/atom | k-points | Energy (eV) | Pressure (GPa) | Largest force (eV/Å) |
| --- | --- | --- | --- | --- | --- | --- | --- | --- |
| VASP | r2scan+rvv10 | 600 | Ni12In8Si12 | 15.059 | 50 | −440.27247 | −0.613 | 0.1192 |
| VASP | r2scan+rvv10 | 600 | Ni24In16Si24 | 15.435 | 13 | −876.92281 | −2.558 | 1.5146 |
| VASP | r2scan+rvv10 | 600 | Ni24In16Si24 | 14.878 | 11 | −872.81620 | 6.034 | 3.4171 |
| VASP | r2scan+rvv10 | 600 | Ni24In16Si24 | 16.604 | 13 | −849.32842 | −1.157 | 2.8286 |
| VASP | r2scan+rvv10 | 600 | Ni24In16Si24 | 16.546 | 11 | −867.89455 | −1.770 | 3.6816 |
| VASP | r2scan+rvv10 | 600 | Ni24In16Si24 | 15.653 | 13 | −872.40790 | 1.467 | 4.5542 |
| VASP | r2scan+rvv10 | 600 | Ni24In16Si24 | 15.838 | 11 | −855.37918 | 0.708 | 4.2391 |
| VASP | r2scan+rvv10 | 600 | Ni24In16Si24 | 16.432 | 13 | −857.27892 | −2.111 | 3.0976 |
| VASP | r2scan+rvv10 | 600 | Ni24In16Si24 | 15.967 | 11 | −874.32418 | −3.544 | 3.2303 |
| VASP | r2scan+rvv10 | 600 | Ni24In16Si24 | 17.045 | 13 | −849.20122 | −1.195 | 6.4550 |
| VASP | r2scan+rvv10 | 600 | Ni24In16Si24 | 17.832 | 11 | −842.72191 | −1.537 | 4.5873 |
| VASP | r2scan+rvv10 | 600 | Ni24In16Si24 | 16.817 | 13 | −848.58299 | 1.363 | 6.3472 |
| VASP | r2scan+rvv10 | 600 | Ni24In16Si24 | 16.540 | 11 | −867.03594 | −2.772 | 3.9146 |
| VASP | r2scan+rvv10 | 600 | Ni24In16Si24 | 15.128 | 13 | −875.35679 | 2.289 | 2.4678 |
